# A search for the first reaction for S2: LuTa3SeBr22

Its self-consistent runs, the preliminary ones and those for corrections included. Energies and band edges depend on the cutoff and k-points, and different programs and functionals share no zero
| Program | Functional | Cutoff (eV) | Cell | Å³/atom | k-points | Energy (eV) | Pressure (GPa) | Largest force (eV/Å) |
| --- | --- | --- | --- | --- | --- | --- | --- | --- |
| VASP | r2scan+rvv10 (spin) | 500 | Lu2Br6 | 36.146 | 10 | −169.46352 |  | 0.1085 |
| VASP | r2scan+rvv10 | 600 | Lu2Br6 | 32.996 | 7 | −169.54857 | −0.035 | 0.0069 |
| VASP | r2scan+rvv10 | 600 | Lu2Br6 | 32.996 | 33 | −169.54949 | −0.031 | 0.0065 |
| VASP | r2scan+rvv10 (spin) | 500 | Ta8Br40 | 34.390 | 3 | −978.43692 |  | 0.1419 |
| VASP | r2scan+rvv10 | 600 | Ta8Br40 | 30.998 | 3 | −979.00164 | 0.004 | 0.0245 |
| VASP | r2scan+rvv10 | 600 | Ta8Br40 | 30.998 | 8 | −979.00686 | 0.014 | 0.0259 |
| VASP | r2scan+rvv10 (spin) | 500 | Ta2Se2Br18 | 34.907 | 4 | −378.96340 |  | 0.1740 |
| VASP | r2scan+rvv10 | 600 | Ta2Se2Br18 | 31.368 | 4 | −379.28175 | 0.017 | 0.0151 |
| VASP | r2scan+rvv10 | 600 | Ta2Se2Br18 | 31.368 | 15 | −379.28895 | 0.024 | 0.0167 |
| VASP | r2scan+rvv10 (spin) | 500 | Pt8Br32 | 30.519 | 3 | −838.89430 |  | 0.1449 |
| VASP | r2scan+rvv10 | 600 | Pt8Br32 | 27.605 | 3 | −839.43380 | 0.027 | 0.0126 |
| VASP | r2scan+rvv10 | 600 | Pt8Br32 | 27.603 | 3 | −839.43419 | 0.003 | 0.0012 |
| VASP | r2scan+rvv10 | 600 | Pt8Br32 | 27.603 | 10 | −839.43452 | 0.032 | 0.0136 |
| VASP | r2scan+rvv10 (spin) | 500 | Pt1Se2Br2 | 26.792 | 13 | −107.37669 |  | 0.2060 |
| VASP | r2scan+rvv10 | 600 | Pt1Se2Br2 | 24.862 | 12 | −107.41647 | −0.035 | 0.0081 |
| VASP | r2scan+rvv10 | 600 | Pt1Se2Br2 | 24.773 | 13 | −107.43863 | −0.006 | 0.0068 |
| VASP | r2scan+rvv10 | 600 | Pt1Se2Br2 | 24.773 | 55 | −107.42051 | 0.056 | 0.0387 |
| VASP | r2scan+rvv10 (spin) | 500 | Br4Pt4Se4 | 24.725 | 7 | −317.52941 |  | 0.3490 |
| VASP | r2scan+rvv10 (spin) | 600 | Br4Pt4Se4 | 24.032 | 8 | −317.98690 | −0.001 | 0.0044 |
| VASP | r2scan+rvv10 (spin) | 600 | Br4Pt4Se4 | 24.035 | 8 | −317.98687 | −0.001 | 0.0044 |
| VASP | r2scan+rvv10 (spin) | 500 | Br4Pt4Se4 | 24.032 | 15 | −317.86017 |  | 0.1049 |
| VASP | r2scan+rvv10 | 500 | Br4Pt4Se4 | 24.032 | 15 | −317.86017 |  | 0.1071 |
| VASP | r2scan+rvv10 (spin) | 500 | Br4Pt4Se4 | 24.032 | 20 | −317.86017 |  | 0.1050 |
| VASP | r2scan+rvv10 (spin) | 500 | Br4Pt4Se4 | 24.032 | 15 | −317.86017 |  | 0.1052 |
| VASP | r2scan+rvv10 (spin) | 500 | Br8Pt8Se8 | 24.032 | 9 | −635.72065 |  | 0.1056 |
| VASP | r2scan+rvv10 | 600 | Br4Pt4Se4 | 24.032 | 27 | −317.90441 | 0.078 | 0.0249 |
| VASP | r2scan+rvv10 (spin) | 500 | Pt1Se2 | 22.392 | 17 | −80.69981 |  | 0.0321 |
| VASP | r2scan+rvv10 | 600 | Pt1Se2 | 21.249 | 17 | −80.72597 | −0.067 | 0.0089 |
| VASP | r2scan+rvv10 | 600 | Pt1Se2 | 21.249 | 50 | −80.71910 | 0.050 | 0.0303 |
| VASP | r2scan+rvv10 (spin) | 500 | Pt1Se2 | 21.249 | 56 | −80.71168 |  | 0.0290 |
| VASP | r2scan+rvv10 | 500 | Pt1Se2 | 21.249 | 56 | −80.71168 |  | 0.0294 |
| VASP | r2scan+rvv10 | 600 | Pt1Se2 | 21.249 | 208 | −80.71868 | 0.052 | 0.0250 |
